# Phonons of Au in DFT: GeRh8Au3

Calculated with VASP (r²SCAN+rVV10) and phonopy.

## The displacements

| Run | Atom | Displacement (Å) | Energy above the undisplaced cell (meV) | Restoring force over displacement (eV/Å²) | Electronic steps |
| --- | --- | --- | --- | --- | --- |
| 1 | Au 1 | 0.0000 0.0141 0.0141 | 1.24 | 6.183 | 9 |
| 2 | Au 1 | 0.0000 −0.0141 −0.0141 | 1.24 | 6.181 | 10 |

## The run that the report quotes

```
DAV:   3    -0.133439209895E+04   -0.16345E-01   -0.37658E-01 16048   0.277E+00    0.130E+00
DAV:   4    -0.133437063401E+04    0.21465E-01   -0.96396E-02 17616   0.197E+00    0.212E-01
DAV:   5    -0.133437126576E+04   -0.63175E-03   -0.30323E-03 15952   0.387E-01    0.895E-02
DAV:   6    -0.133437140109E+04   -0.13533E-03   -0.22532E-04 17944   0.941E-02    0.266E-02
DAV:   7    -0.133437142748E+04   -0.26391E-04   -0.17466E-05 13976   0.274E-02    0.846E-03
DAV:   8    -0.133437143106E+04   -0.35797E-05   -0.12098E-06  6456   0.103E-02    0.539E-03
DAV:   9    -0.133437143058E+04    0.48178E-06   -0.99063E-07  6040   0.744E-03
   1 F= -.13343714E+04 E0= -.13343495E+04  d E =-.439362E-01
```

```
  FREE ENERGIE OF THE ION-ELECTRON SYSTEM (eV)
  ---------------------------------------------------
  free  energy   TOTEN  =     -1334.37143058 eV

  energy  without entropy=    -1334.32749440  energy(sigma->0) =    -1334.34946249
 POSITION                                       TOTAL-FORCE (eV/Angst)
 -----------------------------------------------------------------------------------
      0.00000      0.01414      0.01414        -0.000000     -0.087448     -0.087448
      0.00000      2.05057      2.05057        -0.000000      0.029682      0.029682
      0.00000      4.10113      4.10113        -0.000000      0.027061      0.027061
      2.05057      0.00000      2.05057         0.015487     -0.005299      0.012523
      2.05057      2.05057      4.10113        -0.000878      0.000623      0.001022
      2.05057      4.10113      6.15170        -0.016218      0.012293     -0.005271
      4.10113      0.00000      4.10113         0.016218     -0.005271      0.012293
      4.10113      2.05057      6.15170        -0.015487      0.012523     -0.005299
      4.10113      4.10113      8.20226         0.000878      0.001022      0.000623
      2.05057      2.05057      0.00000         0.015487      0.012523     -0.005299
      2.05057      4.10113      2.05057        -0.000878      0.001022      0.000623
      2.05057      6.15170      4.10113        -0.016218     -0.005271      0.012293
      4.10113      2.05057      2.05057         0.000813      0.000395      0.000395
      4.10113      4.10113      4.10113         0.000534      0.001087      0.001087
      4.10113      6.15170      6.15170         0.000768     -0.001310     -0.001310
      6.15170      2.05057      4.10113        -0.000000     -0.003889     -0.003108
      6.15170      4.10113      6.15170         0.000000      0.004179     -0.001026
      6.15170      6.15170      8.20226         0.000000     -0.001309      0.003730
      4.10113      4.10113      0.00000         0.016218      0.012293     -0.005271
      4.10113      6.15170      2.05057        -0.015487     -0.005299      0.012523
      4.10113      8.20226      4.10113         0.000878      0.000623      0.001022
      6.15170      4.10113      2.05057        -0.000000     -0.003108     -0.003889
      6.15170      6.15170      4.10113        -0.000000     -0.001026      0.004179
      6.15170      8.20226      6.15170        -0.000000      0.003730     -0.001309
      8.20226      4.10113      4.10113        -0.000534      0.001087      0.001087
      8.20226      6.15170      6.15170        -0.000768     -0.001310     -0.001310
      8.20226      8.20226      8.20226        -0.000813      0.000395      0.000395
 -----------------------------------------------------------------------------------
    total drift:                               -0.000000      0.000439      0.000439
```

## Frequencies at the wave vectors that the supercell holds, in THz

(0.000, 0.000, −0.333): 1.41 1.41 3.82

(−0.333, −0.333, 0.333): 2.00 3.39 3.51

(0.000, −0.333, −0.333): 2.07 2.07 3.85

Further known sources of error: the mesh of k-points or wave vectors.
